# The filling of voids for S1: Ga3CoCl6

Its self-consistent runs, the preliminary ones and those for corrections included. Energies and band edges depend on the cutoff and k-points, and different programs and functionals share no zero
| Program | Functional | Cutoff (eV) | Cell | Å³/atom | k-points | Energy (eV) | Pressure (GPa) | Largest force (eV/Å) |
| --- | --- | --- | --- | --- | --- | --- | --- | --- |
| VASP | r2scan+rvv10 (spin) | 500 | Co1Ga3Cl6Li1 | 20.832 | 6 | −97.76046 |  | 0.2377 |
| VASP | r2scan+rvv10 (spin) | 600 | Co1Ga3Cl6Li1 | 21.394 | 19 | −97.88588 | 0.046 | 0.0043 |
| VASP | r2scan+rvv10 | 500 | Co1Ga3Cl6Li1 | 21.394 | 14 | −97.46642 |  | 0.2421 |
| VASP | r2scan+rvv10 (spin) | 500 | Co1Ga3Cl6Li1 | 21.394 | 14 | −97.81295 |  | 0.0128 |
| VASP | r2scan+rvv10 (spin) | 500 | Co2Ga6Cl12Li2 | 21.394 | 8 | −195.32459 |  | 0.1039 |
| VASP | r2scan+rvv10 (spin) | 500 | Co2Ga6Cl12Li2 | 21.394 | 20 | −195.52913 |  | 0.0998 |
| VASP | r2scan+rvv10 (spin) | 500 | Co2Ga6Cl12Li2 | 21.394 | 20 | −195.42234 |  | 0.1162 |
| VASP | r2scan+rvv10 (spin) | 500 | Co1Ga3Cl6Li1 | 24.415 | 14 | −97.27473 |  | 0.4628 |
| VASP | r2scan+rvv10 (spin) | 500 | Co2Ga6Cl12Li2 | 24.415 | 8 | −194.27296 |  | 0.4256 |
| VASP | r2scan+rvv10 (spin) | 600 | Co1Ga3Cl6Li1 | 21.394 | 40 | −97.88428 | 0.099 | 0.0047 |
| VASP | r2scan+rvv10 (spin) | 600 | Co2Ga6Cl12Li2 | 21.428 | 31 | −195.84836 | −0.016 | 0.0102 |
| VASP | r2scan+rvv10 (spin) | 600 | Co2Ga6Cl12Li2 | 21.428 | 26 | −195.84907 | −0.102 | 0.0703 |
| VASP | r2scan+rvv10 (spin) | 500 | Co2Ga6Cl12Li2 | 21.428 | 20 | −195.71948 |  | 0.0310 |
| VASP | r2scan+rvv10 (spin) | 600 | Co2Ga6Cl12Li2 | 21.428 | 26 | −195.83598 | 0.023 | 0.0274 |
| VASP | r2scan+rvv10 (spin) | 500 | Ga2Cl4 | 33.356 | 13 | −52.08008 |  | 0.0808 |
| VASP | r2scan+rvv10 | 600 | Ga2Cl4 | 26.085 | 14 | −52.34319 | 0.002 | 0.0257 |
| VASP | r2scan+rvv10 | 600 | Ga2Cl4 | 26.052 | 14 | −52.34869 | −0.006 | 0.0055 |
| VASP | r2scan+rvv10 | 600 | Ga2Cl4 | 26.052 | 74 | −52.34898 | 0.060 | 0.0069 |
| VASP | r2scan+rvv10 (spin) | 500 | Ga1Co1 | 11.534 | 19 | −25.26483 |  | 0.0000 |
| VASP | r2scan+rvv10 (spin) | 600 | Ga1Co1 | 11.468 | 40 | −25.27892 | 0.056 | 0.0000 |
| VASP | r2scan+rvv10 | 500 | Ga1Co1 | 11.468 | 84 | −25.22951 |  | 0.0000 |
| VASP | r2scan+rvv10 (spin) | 500 | Ga1Co1 | 11.468 | 84 | −25.24813 |  | 0.0000 |
| VASP | r2scan+rvv10 (spin) | 500 | Ga2Co2 | 11.468 | 45 | −50.45326 |  | 0.0000 |
| VASP | r2scan+rvv10 (spin) | 500 | Ga1Co1 | 11.468 | 85 | −25.24669 |  | 0.0000 |
| VASP | r2scan+rvv10 (spin) | 500 | Ga2Co2 | 11.468 | 115 | −50.55526 |  | 0.0000 |
| VASP | r2scan+rvv10 (spin) | 500 | Ga2Co2 | 11.468 | 115 | −50.53357 |  | 0.0000 |
| VASP | r2scan+rvv10 (spin) | 500 | Ga4Co4 | 11.468 | 60 | −100.88664 |  | 0.1151 |
| VASP | r2scan+rvv10 (spin) | 600 | Ga2Co2 | 11.513 | 30 | −50.63552 | −0.020 | 0.0000 |
| VASP | r2scan+rvv10 (spin) | 600 | Ga2Co2 | 11.513 | 224 | −50.64525 | 0.157 | 0.0000 |
| VASP | r2scan+rvv10 (spin) | 500 | Li4Ga4Cl16 | 25.151 | 5 | −191.29843 |  | 0.0605 |
| VASP | r2scan+rvv10 | 600 | Li4Ga4Cl16 | 23.249 | 5 | −191.50740 | 0.001 | 0.0179 |
| VASP | r2scan+rvv10 | 600 | Li4Ga4Cl16 | 23.249 | 15 | −191.50814 | 0.062 | 0.0130 |
| VASP | r2scan+rvv10 (spin) | 500 | Ga8Cl16 | 28.628 | 6 | −208.41848 |  | 0.0902 |
| VASP | r2scan+rvv10 | 600 | Ga8Cl16 | 26.323 | 5 | −208.68210 | −0.039 | 0.0058 |
| VASP | r2scan+rvv10 | 600 | Ga8Cl16 | 26.323 | 16 | −208.68247 | 0.005 | 0.0064 |
| VASP | r2scan+rvv10 (spin) | 600 | Co2Ga6Cl12Li2 | 21.428 | 26 | −195.84854 | 0.010 | 0.0126 |
